# Phonons of SrPo in DFT: SrVPo3

Calculated with VASP (r²SCAN+rVV10) and phonopy.

## The displacements

| Run | Atom | Displacement (Å) | Energy above the undisplaced cell (meV) | Restoring force over displacement (eV/Å²) | Electronic steps |
| --- | --- | --- | --- | --- | --- |
| 1 | Sr 1 | 0.0000 −0.0190 −0.0063 | 0.69 | 3.430 | 11 |
| 2 | Po 14 | 0.0000 −0.0190 −0.0063 | 0.74 | 3.731 | 12 |
| 3 | Sr 1 | −0.0000 0.0190 0.0063 | 0.69 | 3.429 | 10 |
| 4 | Po 14 | −0.0000 0.0190 0.0063 | 0.75 | 3.719 | 11 |

## The run that the report quotes

```
DAV:   6    -0.106470082485E+04    0.15709E-03   -0.11450E-03  5160   0.213E-01    0.455E-01
DAV:   7    -0.106470081927E+04    0.55793E-05   -0.16787E-04  5208   0.126E-01    0.428E-02
DAV:   8    -0.106470081005E+04    0.92199E-05   -0.31022E-05  4776   0.790E-02    0.114E-01
DAV:   9    -0.106470081155E+04   -0.14924E-05   -0.87349E-06  4232   0.397E-02    0.358E-02
DAV:  10    -0.106470081318E+04   -0.16303E-05   -0.52035E-06  3648   0.145E-02    0.105E-02
DAV:  11    -0.106470081435E+04   -0.11724E-05   -0.78085E-07  2232   0.991E-03    0.362E-03
DAV:  12    -0.106470081442E+04   -0.71799E-07   -0.31901E-07  2120   0.559E-03
   1 F= -.10647008E+04 E0= -.10647008E+04  d E =-.535659E-36
```

```
  FREE ENERGIE OF THE ION-ELECTRON SYSTEM (eV)
  ---------------------------------------------------
  free  energy   TOTEN  =     -1064.70081442 eV

  energy  without entropy=    -1064.70081442  energy(sigma->0) =    -1064.70081442
 POSITION                                       TOTAL-FORCE (eV/Angst)
 -----------------------------------------------------------------------------------
      0.00000     -0.00000     -0.00000         0.001577      0.000627      0.000245
      6.81845    -10.22768    -10.22768        -0.000704     -0.002603     -0.000635
      6.81845     -6.81845     -6.81845        -0.000473      0.001058      0.000720
      6.81845     -3.40923     -3.40923         0.000883     -0.000336     -0.001353
      6.81845    -10.22768     -3.40923        -0.000410      0.000902      0.000805
      0.00000    -10.22768    -10.22768        -0.000111     -0.022820     -0.000724
      0.00000     -6.81845     -6.81845         0.000027     -0.002082     -0.007115
      0.00000     -3.40923     -3.40923        -0.000676      0.000240      0.000179
      3.40923    -10.22768     -6.81845        -0.000572      0.000433      0.000223
      3.40923     -6.81845     -3.40923        -0.000017     -0.002208     -0.007558
     -0.00000     -3.40923    -10.22768        -0.000096     -0.020567     -0.000549
      3.40923     -6.81845    -10.22768        -0.000808     -0.002535     -0.000534
      3.40923     -3.40923     -6.81845         0.001538      0.000557      0.000037
     -0.00000     -6.83743    -10.23400         0.000389      0.071103      0.022688
     -0.00000     -3.40923     -6.81845        -0.000576     -0.005728     -0.003792
     -0.00000    -10.22768     -6.81845         0.000053     -0.001209      0.001501
      0.00000     -6.81845     -3.40923        -0.000688      0.000865     -0.001735
      6.81845     -6.81845    -10.22768         0.002530     -0.002866      0.000383
      3.40923     -6.81845     -6.81845        -0.000996      0.000109     -0.001612
      3.40923     -3.40923     -3.40923        -0.000648     -0.000776      0.001926
      3.40923    -10.22768     -3.40923         0.000677     -0.005021     -0.003834
      6.81845     -6.81845     -3.40923         0.000905      0.000525     -0.000017
      3.40923     -3.40923    -10.22768        -0.003365     -0.002616      0.000241
      3.40923    -10.22768    -10.22768         0.003056     -0.002838      0.000263
      6.81845     -3.40923     -6.81845        -0.003069     -0.002594      0.000631
      6.81845    -10.22768     -6.81845         0.001574      0.000381     -0.000386
 -----------------------------------------------------------------------------------
    total drift:                               -0.000259      0.000360      0.000015
```

## Frequencies at the wave vectors that the supercell holds, in THz

(−0.231, −0.308, 0.154): 1.23 1.53 2.11 3.11 3.27 3.55

(−0.462, 0.385, 0.308): 1.49 1.99 2.21 2.81 3.22 3.82

Further known sources of error: the phonons' missing dipole–dipole term.
